# Phonons of Co in DFT: Ga3CoCl6

Calculated with VASP (r²SCAN+rVV10) and phonopy.

## The displacements

| Run | Atom | Displacement (Å) | Energy above the undisplaced cell (meV) | Restoring force over displacement (eV/Å²) | Electronic steps |
| --- | --- | --- | --- | --- | --- |
| 1 | Co 1 | −0.0024 0.0124 0.0155 | 1.77 | 8.970 | 32 |
| 2 | Co 22 | −0.0024 0.0124 0.0155 | 1.93 | 10.306 | 32 |
| 3 | Co 43 | −0.0024 0.0124 0.0155 | 1.76 | 8.976 | 32 |
| 4 | Co 22 | 0.0024 −0.0124 −0.0155 | 2.17 | 10.366 | 33 |
| 5 | Co 1 | 0.0024 −0.0124 −0.0155 | 1.77 | 8.971 | 32 |
| 6 | Co 43 | 0.0024 −0.0124 −0.0155 | 1.77 | 8.970 | 31 |

## The run that the report quotes

```
DAV:  27    -0.116890002554E+04   -0.84416E-04   -0.53010E-05 67230   0.783E-02    0.140E-02
DAV:  28    -0.116890004097E+04   -0.15427E-04   -0.28801E-05 66930   0.562E-02    0.743E-03
DAV:  29    -0.116890003707E+04    0.38985E-05   -0.50353E-06 28050   0.317E-02    0.639E-03
DAV:  30    -0.116890004953E+04   -0.12463E-04   -0.19236E-06 27780   0.202E-02    0.482E-03
DAV:  31    -0.116890006103E+04   -0.11498E-04   -0.16272E-06 27600   0.179E-02    0.283E-03
DAV:  32    -0.116890006554E+04   -0.45115E-05   -0.17321E-06 27465   0.174E-02    0.163E-03
DAV:  33    -0.116890006641E+04   -0.87271E-06   -0.13154E-06 27330   0.133E-02
   1 F= -.11689001E+04 E0= -.11687736E+04  d E =-.252894E+00  mag=   150.1470
```

```
  FREE ENERGIE OF THE ION-ELECTRON SYSTEM (eV)
  ---------------------------------------------------
  free  energy   TOTEN  =     -1168.90006641 eV

  energy  without entropy=    -1168.64717219  energy(sigma->0) =    -1168.77361930
 POSITION                                       TOTAL-FORCE (eV/Angst)
 -----------------------------------------------------------------------------------
     -6.16876      2.13692     -4.01549        -0.000410     -0.028616     -0.034925
     -8.63626     -2.13692      4.01549        -0.000826      0.000210      0.003929
     -6.16876     -2.13692      4.01549         0.000808     -0.000168      0.000990
     -3.70126     -2.13692      4.01549        -0.000814     -0.001401     -0.001601
     -8.63626      6.41076      4.01549        -0.000169      0.000998      0.001258
     -6.16876      6.41076      4.01549         0.000476      0.000974     -0.000089
     -1.23375      2.13692      4.01549        -0.008077      0.007996     -0.008871
     -9.87001     -0.00000      4.01549         0.010445      0.010139     -0.015881
     -7.40251      0.00000      4.01549        -0.000303     -0.000774      0.001353
     -4.93501     -0.00000      4.01549        -0.000825     -0.000007     -0.000185
     -2.46750      0.00000      4.01549         0.000359      0.000056      0.002257
     -2.46750      4.27384      4.01549         0.001316      0.000676      0.001981
    -11.10376      2.13692      4.01549        -0.000096      0.000941      0.000385
     -8.63626      2.13692      4.01549        -0.000523     -0.000246      0.000060
     -6.16876      2.13692      4.01549         0.000901      0.000578      0.000444
     -3.70125      2.13692      4.01549        -0.000080     -0.000771      0.001481
     -3.70125      6.41076      4.01549         0.001339     -0.001471     -0.000421
     -6.16876      2.13692     12.04648         0.000075     -0.000066      0.000159
     -9.87001      4.27384      4.01549        -0.001203     -0.000283      0.001300
     -7.40251      4.27384      4.01549         0.000227     -0.001015      0.001560
     -4.93500      4.27384      4.01549        -0.000809      0.000124     -0.000374
     -6.16637      3.54915     -2.02327        -0.023206      0.125017      0.170312
     -8.63626     -0.71231      6.02324         0.005795      0.000218      0.005397
     -6.16876     -0.71231      6.02324        -0.000416      0.000670      0.007212
     -3.70125     -0.71231      6.02324        -0.000621      0.000855      0.007259
     -7.40251      1.42461     -2.00775        -0.012505     -0.019692      0.006090
     -4.93501      1.42461     -2.00775         0.015377     -0.024750      0.006266
     -7.40251      5.69845     -2.00775         0.012102     -0.023819      0.004967
     -9.87001      1.42461      6.02324        -0.011683     -0.018094      0.005689
     -7.40251      1.42461      6.02324         0.000182      0.000491      0.007606
     -4.93501      1.42461      6.02324         0.000789      0.000807      0.008111
     -2.46750      1.42461      6.02324         0.007103      0.002781      0.005108
     -2.46750      5.69845      6.02324         0.002692     -0.004800      0.007508
    -11.10376      3.56153      6.02324         0.000937      0.000562      0.007139
     -8.63626      3.56153      6.02324        -0.000769     -0.002709      0.007481
     -6.16876      3.56153      6.02324        -0.000015     -0.001140      0.005294
     -3.70125      3.56153      6.02324         0.000111     -0.000467      0.006598
     -2.46750      1.42461     -2.00775         0.000381      0.001685      0.006481
     -4.93501     -2.84923      6.02324        -0.000578     -0.001159      0.005067
     -8.63626     -0.71231     -2.00775        -0.000855     -0.005445      0.007224
     -7.40251      5.69845      6.02324        -0.000784     -0.000057      0.006607
     -4.93500      5.69845      6.02324         0.002092     -0.004297      0.007257
     -0.00000      0.00000      0.00000         0.001204     -0.001673      0.000184
     -9.87001      4.27384      8.03098        -0.000181     -0.001707      0.000404
     -7.40251      4.27384      8.03098        -0.000457      0.001186     -0.000295
     -4.93500      4.27384      8.03098         0.001237     -0.000027      0.000066
     -2.46750      4.27384      8.03098        -0.000885      0.000031      0.000379
     -6.16876      6.41076     -0.00000         0.000067      0.001036      0.004062
     -6.16876     -2.13692      8.03098        -0.000888      0.001816      0.000123
     -9.87001     -0.00000      0.00000         0.000747      0.000366      0.000941
     -7.40251      0.00000      0.00000        -0.000279     -0.001530      0.000738
     -4.93501     -0.00000      0.00000        -0.000472     -0.001073      0.000015
     -2.46750      0.00000      0.00000        -0.000662     -0.000656      0.000817
     -7.40251     -0.00000      8.03098        -0.000229     -0.000036      0.000751
     -4.93501      0.00000      8.03098         0.000359     -0.000415      0.000181
     -8.63626      2.13692     -0.00000        -0.000847      0.000141      0.002394
     -6.16876      2.13692      0.00000         0.000144      0.007472     -0.006147
     -3.70125      2.13692     -0.00000         0.000463      0.000021      0.002446
     -8.63626      2.13692      8.03098         0.000261      0.000533     -0.001039
     -6.16876      2.13692      8.03098        -0.000404     -0.000499      0.000160
     -3.70125      2.13692      8.03098         0.000118      0.000408     -0.000310
     -7.40251      4.27384      0.00000         0.020458     -0.009142     -0.028010
     -4.93501      4.27384     -0.00000        -0.017963     -0.007364     -0.023219
     -9.87001     -1.42461      2.00775         0.000576      0.000983     -0.010057
     -7.40251     -1.42461      2.00775         0.000880      0.000071     -0.009598
     -4.93501     -1.42461      2.00775         0.001653     -0.000496     -0.005783
     -3.70125      4.98615     10.03873        -0.001181     -0.000619     -0.009255
     -7.40251      7.12307      2.00775         0.000921     -0.004045     -0.016117
     -9.87001      2.84923     10.03873        -0.000386     -0.003470     -0.012609
     -4.93501     -1.42461     10.03873         0.001344      0.000362     -0.008533
     -8.63626      0.71231      2.00775         0.000689      0.002434     -0.012248
     -6.16876      0.71231      2.00775         0.000754      0.001310     -0.010291
     -3.70125      0.71231      2.00775        -0.002524     -0.000060     -0.010559
     -1.23375      0.71231      2.00775        -0.000860     -0.000060     -0.009893
     -6.16876      0.71231     10.03873         0.000352      0.000483     -0.008883
     -9.87001      2.84923      2.00775         0.000230      0.000510     -0.010141
     -7.40251      2.84923      2.00775        -0.000082      0.000051     -0.008664
     -4.93500      2.84923      2.00775        -0.000275      0.001045     -0.008676
     -2.46750      2.84923      2.00775        -0.002265      0.001176     -0.013062
     -7.40251      2.84923     10.03873        -0.000156     -0.001010     -0.006758
     -4.93500      2.84923     10.03873        -0.000023      0.000069     -0.007068
     -8.63626      4.98615      2.00775         0.001004     -0.001252     -0.012354
     -6.16876      4.98615      2.00775         0.001313     -0.000938     -0.008587
     -3.70125      4.98615      2.00775        -0.001695      0.000035     -0.010987
 -----------------------------------------------------------------------------------
    total drift:                                0.001303     -0.000109      0.000146
```

## Frequencies at the wave vectors that the supercell holds, in THz

(0.048, −0.238, −0.333): 3.32 3.54 3.95 4.44 4.83 5.09 5.96 6.37 6.65 6.98 7.58 7.71

(0.333, 0.333, −0.333): 4.10 5.56 5.70 5.70 7.33 7.33 7.87 7.87 8.11 8.33 8.56 8.56

(−0.286, 0.429, 0.000): 4.28 4.57 4.92 5.63 5.89 6.10 6.42 7.61 7.66 7.92 8.36 8.39

(0.095, −0.476, 0.333): 4.37 4.48 5.07 5.41 6.10 6.29 6.54 7.00 8.14 8.34 8.69 8.82
